# A search for the first reaction for F1-1: Y3Ga5B8O24

Its self-consistent runs, the preliminary ones and those for corrections included. Energies and band edges depend on the cutoff and k-points, and different programs and functionals share no zero
| Program | Functional | Cutoff (eV) | Cell | Å³/atom | k-points | Energy (eV) | Pressure (GPa) | Largest force (eV/Å) |
| --- | --- | --- | --- | --- | --- | --- | --- | --- |
| VASP | r2scan+rvv10 (spin) | 500 | Ga2B2O6 | 8.589 | 13 | −95.07110 |  | 0.0368 |
| VASP | r2scan+rvv10 | 600 | Ga2B2O6 | 8.534 | 10 | −95.09014 | 0.022 | 0.0010 |
| VASP | r2scan+rvv10 | 600 | Ga2B2O6 | 8.534 | 32 | −95.09107 | 0.050 | 0.0010 |
| VASP | r2scan+rvv10 (spin) | 500 | Y6B6O18 | 10.917 | 8 | −370.59619 |  | 0.0917 |
| VASP | r2scan+rvv10 | 600 | Y6B6O18 | 10.835 | 7 | −370.61299 | 0.035 | 0.0060 |
| VASP | r2scan+rvv10 | 600 | Y6B6O18 | 10.835 | 18 | −370.61460 | 0.039 | 0.0055 |
| VASP | r2scan+rvv10 | 600 | C1O2 | 650.000 | 1 | −25.19198 | −0.000 | 0.0070 |
| VASP | r2scan+rvv10 | 600 | C1O2 | 650.000 | 1 | −25.19197 | −0.000 | 0.0072 |
| VASP | r2scan+rvv10 (spin) | 500 | C4O8 | 17.268 | 4 | −101.83379 |  | 0.3835 |
| VASP | r2scan+rvv10 | 600 | C4O8 | 13.412 | 4 | −102.13509 | −0.075 | 0.0238 |
| VASP | r2scan+rvv10 | 600 | C4O8 | 13.446 | 4 | −102.13466 | −0.008 | 0.0006 |
| VASP | r2scan+rvv10 | 600 | C4O8 | 13.446 | 15 | −102.13500 | −0.185 | 0.0004 |
| VASP | r2scan+rvv10 (spin) | 500 | C4O8 | 14.733 | 6 | −102.00402 |  | 0.3249 |
| VASP | r2scan+rvv10 | 600 | C4O8 | 13.441 | 4 | −102.13432 | −0.038 | 0.0099 |
| VASP | r2scan+rvv10 | 600 | C4O8 | 13.441 | 15 | −102.13514 | −0.208 | 0.0097 |
| VASP | r2scan+rvv10 (spin) | 500 | C2O4 | 14.759 | 18 | −50.96311 |  | 0.3321 |
| VASP | r2scan+rvv10 | 600 | C2O4 | 13.429 | 15 | −51.01568 | −0.078 | 0.0307 |
| VASP | r2scan+rvv10 | 600 | C2O4 | 13.429 | 60 | −51.01582 | −0.232 | 0.0301 |
| VASP | r2scan+rvv10 (spin) | 500 | B8O18Y4 | 9.189 | 10 | −337.01943 |  | 0.1149 |
| VASP | r2scan+rvv10 | 600 | B8O18Y4 | 9.106 | 7 | −337.04549 | 0.024 | 0.0373 |
| VASP | r2scan+rvv10 | 600 | B8O18Y4 | 9.106 | 42 | −337.04622 | 0.029 | 0.0372 |
| VASP | r2scan+rvv10 (spin) | 500 | Y4C6O18 | 13.573 | 4 | −312.01141 |  | 0.2056 |
| VASP | r2scan+rvv10 | 600 | Y4C6O18 | 13.393 | 3 | −312.12092 | 0.003 | 0.0143 |
| VASP | r2scan+rvv10 | 600 | Y4C6O18 | 13.393 | 8 | −312.12041 | −0.165 | 0.0147 |
